# Ordering by a cluster expansion and Monte Carlo: TaVCu18As3PO24

DFT here is VASP in r²SCAN+rVV10.

## The cells

The lattice of TaVCu18As3PO24 (F1), in its primitive cell (Å, degrees and fractional coordinates), with the shared sites' fillings P 0.167, V 0.167, As 0.5, Ta 0.167
P-1; a 5.538, b 6.023, c 6.331, α 100.4, β 91.3, γ 90.2
Cu 0.741 0.401 0.930
Cu 0.260 0.601 0.618
Cu 0.212 0.228 0.257
Cu 0.788 0.772 0.743
Cu 0.740 0.399 0.382
Cu 0.259 0.599 0.070
P/V/As/Ta 0.315 0.143 0.762
P/V/As/Ta 0.685 0.857 0.238
O 0.606 0.115 0.830
O 0.828 0.104 0.318
O 0.394 0.885 0.170
O 0.172 0.896 0.682
O 0.305 0.293 0.557
O 0.695 0.707 0.443
O 0.157 0.294 0.970
O 0.843 0.706 0.030

The last line of VASP's OSZICAR on the fine mesh, in eV for the primitive cell
O1, 48 atoms: 1 F= -.49952560E+03 E0= -.49952560E+03  d E =-.315663E-20
F1-1, 48 atoms: 1 F= -.49950149E+03 E0= -.49950149E+03  d E =-.331913E-17
F1-7, 48 atoms: 1 F= -.49948820E+03 E0= -.49948820E+03  d E =-.734055E-16
O4, 48 atoms: 1 F= -.49948657E+03 E0= -.49948657E+03  d E =-.142704E-28
F1-SQS, 48 atoms: 1 F= -.49947911E+03 E0= -.49947911E+03  d E =-.200571E-19
O6, 48 atoms: 1 F= -.49946331E+03 E0= -.49946331E+03  d E =-.357674E-29
O7, 48 atoms: 1 F= -.49944412E+03 E0= -.49944412E+03  d E =-.379053E-22
O8, 48 atoms: 1 F= -.49944190E+03 E0= -.49944190E+03  d E =-.385262E-22
O9, 48 atoms: 1 F= -.49943846E+03 E0= -.49943846E+03  d E =-.151197E-28
F1-11, 48 atoms: 1 F= -.49943031E+03 E0= -.49943031E+03  d E =-.127017E-11
O11, 48 atoms: 1 F= -.49941200E+03 E0= -.49941200E+03  d E =-.320172E-28
O12, 48 atoms: 1 F= -.49937279E+03 E0= -.49937279E+03  d E =-.211612E-17
O13, 48 atoms: 1 F= -.49936439E+03 E0= -.49936439E+03  d E =-.128545E-27
F1-17, 48 atoms: 1 F= -.49934809E+03 E0= -.49934809E+03  d E =-.404048E-72
O15, 48 atoms: 1 F= -.49933294E+03 E0= -.49933294E+03  d E =-.122833E-22

Orderings in DFT, in meV per atom from the lowest. Those without an earlier name are named O with their rank
| Ordering | Atoms | Space group | Volume (Å³/atom) | Gap in r²SCAN+rVV10 (eV) | DFT | Predicted with it left out |
| --- | --- | --- | --- | --- | --- | --- |
| O1 | 48 | P1 | 12.26 | 1.004 | 0.00 | 1.88 |
| F1-1 | 48 | P1 | 12.27 | 0.889 | 0.50 | 1.45 |
| F1-7 | 48 | P1 | 12.30 | 0.936 | 0.78 | 1.96 |
| O4 | 48 | P1 | 12.31 | 1.021 | 0.81 | 1.07 |
| F1-SQS | 48 | P1 | 12.30 | 0.951 | 0.97 | 2.02 |
| O6 | 48 | P1 | 12.38 | 0.970 | 1.30 | 1.74 |
| O7 | 48 | P1 | 12.33 | 0.896 | 1.70 | 1.25 |
| O8 | 48 | P1 | 12.34 | 1.004 | 1.74 | 2.04 |
| O9 | 48 | P1 | 12.37 | 0.911 | 1.82 | 1.78 |
| F1-11 | 48 | P1 | 12.31 | 0.927 | 1.99 | 1.80 |
| O11 | 48 | P1 | 12.34 | 0.846 | 2.37 | 1.36 |
| O12 | 48 | P1 | 12.44 | 0.954 | 3.18 | 1.71 |
| O13 | 48 | P1 | 12.38 | 0.778 | 3.36 | 1.16 |
| F1-17 | 48 | P1 | 12.33 | 1.013 | 3.70 | 3.94 |
| O15 | 48 | P1 | 12.38 | 1.048 | 4.01 | 2.83 |

## The lowest new orderings as DFT relaxed them

O1: a 8.302, b 8.006, c 9.379, α 95.2, β 90.4, γ 108.4
Cu 0.220 0.301 0.198
Cu 0.294 0.635 0.290
Cu 0.120 0.848 0.116
Cu 0.536 0.500 0.242
Cu 0.409 0.623 0.034
Cu 0.454 0.057 0.140
As 0.932 0.434 0.195
V 0.730 0.919 0.137
O 0.013 0.290 0.101
O 0.263 0.538 0.881
O 0.654 0.068 0.234
O 0.419 0.773 0.458
O 0.079 0.640 0.214
O 0.592 0.709 0.157
O 0.909 0.389 0.373
O 0.747 0.948 0.950
Cu 0.524 0.915 0.884
Cu 0.613 0.324 0.967
Cu 0.472 0.478 0.769
Cu 0.848 0.165 0.881
Cu 0.725 0.356 0.684
Cu 0.783 0.715 0.806
As 0.257 0.073 0.865
Ta 0.085 0.596 0.801
O 0.300 0.883 0.804
O 0.572 0.254 0.530
O 0.979 0.729 0.915
O 0.747 0.441 0.128
O 0.434 0.243 0.830
O 0.919 0.372 0.793
O 0.250 0.075 0.050
O 0.100 0.618 0.599
Cu 0.890 0.632 0.529
Cu 0.960 0.964 0.623
Cu 0.804 0.162 0.437
Cu 0.202 0.843 0.540
Cu 0.059 0.030 0.370
Cu 0.120 0.382 0.459
As 0.599 0.769 0.535
P 0.402 0.250 0.469
O 0.686 0.630 0.440
O 0.920 0.930 0.213
O 0.331 0.387 0.547
O 0.083 0.096 0.792
O 0.742 0.978 0.558
O 0.270 0.063 0.470
O 0.574 0.715 0.710
O 0.416 0.276 0.304
Energy 0.00 meV per atom.

O4: a 8.266, b 7.966, c 9.511, α 94.5, β 90.7, γ 108.7
Cu 0.206 0.270 0.212
Cu 0.279 0.640 0.294
Cu 0.136 0.828 0.128
Cu 0.520 0.485 0.230
Cu 0.389 0.683 0.034
Cu 0.452 0.035 0.137
P 0.934 0.415 0.197
V 0.731 0.899 0.129
O 0.998 0.272 0.122
O 0.250 0.571 0.875
O 0.651 0.041 0.230
O 0.419 0.764 0.450
O 0.071 0.599 0.188
O 0.586 0.685 0.131
O 0.920 0.391 0.360
O 0.757 0.952 0.950
Cu 0.552 0.957 0.865
Cu 0.611 0.322 0.985
Cu 0.489 0.510 0.774
Cu 0.861 0.188 0.896
Cu 0.723 0.334 0.700
Cu 0.814 0.766 0.784
Ta 0.254 0.081 0.867
As 0.074 0.598 0.807
O 0.356 0.941 0.758
O 0.583 0.215 0.545
O 0.036 0.791 0.866
O 0.763 0.415 0.140
O 0.425 0.304 0.868
O 0.895 0.428 0.843
O 0.243 0.054 0.065
O 0.082 0.589 0.624
Cu 0.877 0.600 0.534
Cu 0.928 0.055 0.639
Cu 0.796 0.164 0.420
Cu 0.205 0.818 0.560
Cu 0.050 0.994 0.364
Cu 0.119 0.373 0.464
As 0.601 0.750 0.519
As 0.402 0.236 0.480
O 0.670 0.589 0.440
O 0.917 0.895 0.205
O 0.331 0.396 0.560
O 0.076 0.141 0.789
O 0.761 0.945 0.501
O 0.238 0.041 0.489
O 0.591 0.733 0.699
O 0.417 0.259 0.300
Energy 0.81 meV per atom.

## Every temperature

Canonical Monte Carlo (mchammer), cooling 16 boxes of 12×12×6 cells with 1728 shared sites, for about 65 kept sweeps at each temperature. Energies are from the lowest ordering in DFT, and ± is the standard error over the boxes. Vibrations are left out. The random limit has 1.67 meV per atom (its height over that ordering's fitted energy varies by ± 0.04 over refits), and an entropy of 0.1553 k per atom, from which the rest is integrated. Its error grows on cooling, and can take it below zero
| T (K) | Energy (meV/atom) | Heat capacity (k per shared site) | Entropy (k/atom) | Free energy (meV/atom) |
| --- | --- | --- | --- | --- |
| 40000 | 1.63 ± 0.00 | 0.000 ± 0.000 | 0.1553 | −533.68 |
| 16000 | 1.60 ± 0.00 | 0.000 ± 0.000 | 0.1553 | −212.50 |
| 9000 | 1.56 ± 0.00 | 0.001 ± 0.000 | 0.1552 | −118.84 |
| 6000 | 1.51 ± 0.00 | 0.002 ± 0.000 | 0.1552 | −78.72 |
| 4000 | 1.44 ± 0.00 | 0.005 ± 0.000 | 0.1550 | −51.99 |
| 3000 | 1.38 ± 0.00 | 0.008 ± 0.000 | 0.1548 | −38.64 |
| 2400 | 1.30 ± 0.00 | 0.013 ± 0.000 | 0.1545 | −30.64 |
| 2000 | 1.23 ± 0.00 | 0.019 ± 0.001 | 0.1541 | −25.32 |
| 1700 | 1.16 ± 0.00 | 0.025 ± 0.001 | 0.1537 | −21.35 |
| 1450 | 1.08 ± 0.00 | 0.034 ± 0.002 | 0.1530 | −18.04 |
| 1200 | 0.97 ± 0.00 | 0.048 ± 0.003 | 0.1521 | −14.75 |
| 1050 | 0.89 ± 0.00 | 0.055 ± 0.003 | 0.1512 | −12.79 |
| 900 | 0.78 ± 0.00 | 0.074 ± 0.004 | 0.1499 | −10.85 |
| 780 | 0.67 ± 0.00 | 0.088 ± 0.004 | 0.1485 | −9.30 |
| 680 | 0.56 ± 0.00 | 0.105 ± 0.003 | 0.1466 | −8.03 |
| 600 | 0.45 ± 0.00 | 0.123 ± 0.004 | 0.1447 | −7.03 |
| 520 | 0.33 ± 0.00 | 0.159 ± 0.010 | 0.1422 | −6.04 |
| 450 | 0.20 ± 0.00 | 0.185 ± 0.007 | 0.1389 | −5.19 |
| 390 | 0.07 ± 0.00 | 0.193 ± 0.013 | 0.1353 | −4.48 |
| 340 | −0.06 ± 0.00 | 0.269 ± 0.019 | 0.1312 | −3.91 |
| 300 | −0.18 ± 0.00 | 0.239 ± 0.013 | 0.1270 | −3.46 |
| 260 | −0.30 ± 0.00 | 0.258 ± 0.014 | 0.1219 | −3.03 |
| 225 | −0.43 ± 0.00 | 0.344 ± 0.031 | 0.1156 | −2.67 |
| 218 | −0.46 ± 0.00 | 0.342 ± 0.022 | 0.1142 | −2.60 |
| 210 | −0.49 ± 0.00 | 0.371 ± 0.023 | 0.1125 | −2.52 |
| 202 | −0.52 ± 0.00 | 0.379 ± 0.022 | 0.1106 | −2.45 |
| 195 | −0.56 ± 0.00 | 0.445 ± 0.026 | 0.1084 | −2.38 |
| 185 | −0.60 ± 0.00 | 0.411 ± 0.025 | 0.1057 | −2.29 |
| 176 | −0.66 ± 0.00 | 0.507 ± 0.046 | 0.1024 | −2.21 |
| 170 | −0.70 ± 0.01 | 0.622 ± 0.085 | 0.0995 | −2.16 |
| 160 | −0.79 ± 0.01 | 0.536 ± 0.053 | 0.0933 | −2.07 |
| 151 | −0.86 ± 0.01 | 0.457 ± 0.026 | 0.0881 | −2.00 |
| 145 | −0.90 ± 0.01 | 0.355 ± 0.034 | 0.0850 | −1.96 |
| 134 | −0.97 ± 0.01 | 0.462 ± 0.089 | 0.0789 | −1.88 |
| 125 | −1.01 ± 0.01 | 0.241 ± 0.027 | 0.0750 | −1.82 |
| 105 | −1.07 ± 0.01 | 0.240 ± 0.020 | 0.0688 | −1.70 |
| 90 | −1.12 ± 0.01 | 0.212 ± 0.020 | 0.0636 | −1.61 |
| 75 | −1.16 ± 0.01 | 0.146 ± 0.008 | 0.0581 | −1.53 |
| 62 | −1.18 ± 0.01 | 0.166 ± 0.020 | 0.0533 | −1.47 |
| 50 | −1.21 ± 0.01 | 0.120 ± 0.009 | 0.0477 | −1.42 |
| 40 | −1.23 ± 0.01 | 0.121 ± 0.014 | 0.0423 | −1.38 |

Order of P/V/As/Ta in those boxes. α is the Warren–Cowley parameter of a shell, with its number of neighbours: negative where unlike neighbours are commoner than by chance. The strongest wave's share of the occupations' variance, and the correlation beyond a quarter of the box along each axis (a root mean square), are near 0 without long-range order
| T (K) | α at 4.05 Å (1) | α at 4.23 Å (1) | α at 4.84 Å (1) | α at 5.15 Å (1) | α at 5.18 Å (1) | Strongest wave | Far along a | Far along b | Far along c |
| --- | --- | --- | --- | --- | --- | --- | --- | --- | --- |
| 40000 | −0.003 | 0.000 | 0.002 | 0.000 | 0.000 | 0.007 | 0.02 | 0.02 | 0.02 |
| 16000 | −0.001 | 0.007 | 0.001 | 0.001 | −0.004 | 0.007 | 0.02 | 0.01 | 0.02 |
| 9000 | −0.003 | 0.010 | −0.001 | 0.001 | 0.000 | 0.007 | 0.02 | 0.01 | 0.02 |
| 6000 | −0.001 | 0.016 | 0.002 | 0.000 | −0.001 | 0.007 | 0.02 | 0.02 | 0.02 |
| 4000 | −0.001 | 0.031 | −0.002 | 0.000 | −0.002 | 0.007 | 0.02 | 0.01 | 0.02 |
| 3000 | −0.002 | 0.040 | 0.000 | −0.003 | −0.002 | 0.007 | 0.01 | 0.02 | 0.02 |
| 2400 | −0.001 | 0.055 | 0.002 | −0.002 | −0.001 | 0.007 | 0.02 | 0.02 | 0.02 |
| 2000 | −0.001 | 0.070 | −0.002 | −0.002 | −0.002 | 0.007 | 0.02 | 0.02 | 0.02 |
| 1700 | −0.002 | 0.079 | 0.004 | 0.000 | −0.002 | 0.007 | 0.02 | 0.01 | 0.02 |
| 1450 | −0.001 | 0.096 | −0.001 | −0.004 | 0.000 | 0.007 | 0.02 | 0.02 | 0.02 |
| 1200 | −0.001 | 0.121 | 0.005 | 0.000 | −0.003 | 0.007 | 0.02 | 0.01 | 0.02 |
| 1050 | −0.003 | 0.138 | 0.002 | 0.002 | 0.001 | 0.007 | 0.02 | 0.02 | 0.02 |
| 900 | 0.000 | 0.165 | 0.005 | 0.000 | −0.001 | 0.007 | 0.02 | 0.02 | 0.02 |
| 780 | −0.003 | 0.191 | 0.004 | 0.000 | −0.001 | 0.007 | 0.02 | 0.02 | 0.02 |
| 680 | −0.001 | 0.221 | 0.005 | 0.001 | 0.000 | 0.007 | 0.02 | 0.02 | 0.02 |
| 600 | −0.004 | 0.253 | 0.011 | 0.003 | −0.001 | 0.007 | 0.02 | 0.02 | 0.02 |
| 520 | −0.001 | 0.290 | 0.011 | 0.003 | 0.001 | 0.007 | 0.02 | 0.02 | 0.02 |
| 450 | −0.001 | 0.331 | 0.017 | 0.003 | −0.002 | 0.007 | 0.02 | 0.02 | 0.02 |
| 390 | −0.002 | 0.375 | 0.018 | 0.007 | −0.002 | 0.008 | 0.02 | 0.02 | 0.02 |
| 340 | 0.001 | 0.415 | 0.022 | 0.007 | 0.000 | 0.008 | 0.02 | 0.02 | 0.02 |
| 300 | −0.002 | 0.454 | 0.027 | 0.015 | −0.001 | 0.008 | 0.02 | 0.02 | 0.02 |
| 260 | 0.002 | 0.499 | 0.037 | 0.022 | −0.002 | 0.008 | 0.02 | 0.02 | 0.02 |
| 225 | 0.006 | 0.545 | 0.047 | 0.035 | 0.000 | 0.009 | 0.02 | 0.02 | 0.02 |
| 218 | 0.011 | 0.556 | 0.051 | 0.038 | −0.002 | 0.009 | 0.02 | 0.02 | 0.02 |
| 210 | 0.012 | 0.567 | 0.054 | 0.044 | −0.001 | 0.010 | 0.02 | 0.02 | 0.02 |
| 202 | 0.014 | 0.578 | 0.058 | 0.054 | −0.001 | 0.010 | 0.02 | 0.02 | 0.03 |
| 195 | 0.024 | 0.589 | 0.063 | 0.063 | −0.003 | 0.012 | 0.02 | 0.02 | 0.03 |
| 185 | 0.028 | 0.606 | 0.069 | 0.075 | −0.004 | 0.013 | 0.02 | 0.02 | 0.04 |
| 176 | 0.039 | 0.621 | 0.078 | 0.090 | −0.005 | 0.016 | 0.03 | 0.02 | 0.04 |
| 170 | 0.050 | 0.636 | 0.087 | 0.110 | −0.004 | 0.021 | 0.04 | 0.02 | 0.07 |
| 160 | 0.078 | 0.659 | 0.106 | 0.155 | −0.013 | 0.036 | 0.08 | 0.03 | 0.11 |
| 151 | 0.092 | 0.679 | 0.122 | 0.190 | −0.015 | 0.048 | 0.11 | 0.04 | 0.14 |
| 145 | 0.103 | 0.691 | 0.131 | 0.206 | −0.021 | 0.055 | 0.13 | 0.05 | 0.16 |
| 134 | 0.124 | 0.715 | 0.146 | 0.240 | −0.038 | 0.070 | 0.17 | 0.06 | 0.20 |
| 125 | 0.130 | 0.731 | 0.154 | 0.262 | −0.039 | 0.080 | 0.19 | 0.06 | 0.22 |
| 105 | 0.129 | 0.764 | 0.163 | 0.288 | −0.040 | 0.090 | 0.21 | 0.07 | 0.24 |
| 90 | 0.121 | 0.791 | 0.169 | 0.303 | −0.045 | 0.096 | 0.23 | 0.08 | 0.26 |
| 75 | 0.110 | 0.826 | 0.173 | 0.316 | −0.043 | 0.098 | 0.23 | 0.08 | 0.27 |
| 62 | 0.100 | 0.856 | 0.173 | 0.327 | −0.047 | 0.098 | 0.24 | 0.08 | 0.27 |
| 50 | 0.087 | 0.894 | 0.172 | 0.336 | −0.047 | 0.098 | 0.24 | 0.08 | 0.28 |
| 40 | 0.078 | 0.924 | 0.173 | 0.342 | −0.048 | 0.099 | 0.24 | 0.08 | 0.29 |

The three sizes side by side, as 6×6×4 / 6×6×6 / 12×12×6 cells, with about 1522 / 810 / 65 kept sweeps at each temperature. A larger box whose energy stays above a smaller one's may have fallen out of equilibrium, and its entropy is then too high
| T (K) | Energy (meV/atom) | Heat capacity (k per shared site) | Strongest wave of P/V/As/Ta |
| --- | --- | --- | --- |
| 40000 | 1.64 / 1.63 / 1.63 | 0.00 / 0.00 / 0.00 | 0.03 / 0.02 / 0.01 |
| 16000 | 1.60 / 1.60 / 1.60 | 0.00 / 0.00 / 0.00 | 0.03 / 0.02 / 0.01 |
| 9000 | 1.56 / 1.56 / 1.56 | 0.00 / 0.00 / 0.00 | 0.03 / 0.02 / 0.01 |
| 6000 | 1.52 / 1.52 / 1.51 | 0.00 / 0.00 / 0.00 | 0.03 / 0.02 / 0.01 |
| 4000 | 1.45 / 1.45 / 1.44 | 0.00 / 0.00 / 0.01 | 0.03 / 0.02 / 0.01 |
| 3000 | 1.38 / 1.38 / 1.38 | 0.01 / 0.01 / 0.01 | 0.03 / 0.02 / 0.01 |
| 2400 | 1.31 / 1.30 / 1.30 | 0.01 / 0.01 / 0.01 | 0.03 / 0.02 / 0.01 |
| 2000 | 1.24 / 1.24 / 1.23 | 0.02 / 0.02 / 0.02 | 0.03 / 0.02 / 0.01 |
| 1700 | 1.17 / 1.17 / 1.16 | 0.03 / 0.03 / 0.02 | 0.03 / 0.02 / 0.01 |
| 1450 | 1.09 / 1.09 / 1.08 | 0.03 / 0.03 / 0.03 | 0.03 / 0.02 / 0.01 |
| 1200 | 0.98 / 0.98 / 0.97 | 0.05 / 0.05 / 0.05 | 0.03 / 0.02 / 0.01 |
| 1050 | 0.89 / 0.89 / 0.89 | 0.06 / 0.06 / 0.05 | 0.03 / 0.02 / 0.01 |
| 900 | 0.79 / 0.79 / 0.78 | 0.07 / 0.08 / 0.07 | 0.03 / 0.02 / 0.01 |
| 780 | 0.68 / 0.68 / 0.67 | 0.10 / 0.09 / 0.09 | 0.03 / 0.02 / 0.01 |
| 680 | 0.57 / 0.57 / 0.56 | 0.11 / 0.12 / 0.10 | 0.03 / 0.02 / 0.01 |
| 600 | 0.46 / 0.46 / 0.45 | 0.13 / 0.14 / 0.12 | 0.03 / 0.02 / 0.01 |
| 520 | 0.34 / 0.34 / 0.33 | 0.16 / 0.16 / 0.16 | 0.03 / 0.02 / 0.01 |
| 450 | 0.20 / 0.20 / 0.20 | 0.19 / 0.18 / 0.19 | 0.04 / 0.02 / 0.01 |
| 390 | 0.07 / 0.07 / 0.07 | 0.22 / 0.22 / 0.19 | 0.04 / 0.03 / 0.01 |
| 340 | −0.06 / −0.06 / −0.06 | 0.25 / 0.25 / 0.27 | 0.04 / 0.03 / 0.01 |
| 300 | −0.16 / −0.17 / −0.18 | 0.27 / 0.27 / 0.24 | 0.04 / 0.03 / 0.01 |
| 260 | −0.29 / −0.30 / −0.30 | 0.30 / 0.31 / 0.26 | 0.04 / 0.03 / 0.01 |
| 225 | −0.42 / −0.42 / −0.43 | 0.37 / 0.35 / 0.34 | 0.04 / 0.03 / 0.01 |
| 218 | −0.45 / −0.45 / −0.46 | 0.38 / 0.37 / 0.34 | 0.04 / 0.03 / 0.01 |
| 210 | −0.48 / −0.48 / −0.49 | 0.40 / 0.38 / 0.37 | 0.04 / 0.03 / 0.01 |
| 202 | −0.52 / −0.52 / −0.52 | 0.46 / 0.42 / 0.38 | 0.04 / 0.03 / 0.01 |
| 195 | −0.56 / −0.55 / −0.56 | 0.49 / 0.44 / 0.44 | 0.05 / 0.03 / 0.01 |
| 185 | −0.62 / −0.61 / −0.60 | 0.54 / 0.56 / 0.41 | 0.05 / 0.04 / 0.01 |
| 176 | −0.68 / −0.66 / −0.66 | 0.72 / 0.65 / 0.51 | 0.06 / 0.04 / 0.02 |
| 170 | −0.73 / −0.72 / −0.70 | 0.73 / 0.79 / 0.62 | 0.07 / 0.05 / 0.02 |
| 160 | −0.86 / −0.83 / −0.79 | 1.06 / 1.00 / 0.54 | 0.09 / 0.08 / 0.04 |
| 151 | −0.94 / −0.92 / −0.86 | 0.73 / 0.83 / 0.46 | 0.10 / 0.09 / 0.05 |
| 145 | −1.00 / −0.98 / −0.90 | 0.61 / 0.54 / 0.36 | 0.11 / 0.11 / 0.06 |
| 134 | −1.07 / −1.04 / −0.97 | 0.39 / 0.48 / 0.46 | 0.12 / 0.11 / 0.07 |
| 125 | −1.12 / −1.09 / −1.01 | 0.32 / 0.29 / 0.24 | 0.13 / 0.12 / 0.08 |
| 105 | −1.16 / −1.15 / −1.07 | 0.18 / 0.20 / 0.24 | 0.13 / 0.13 / 0.09 |
| 90 | −1.19 / −1.18 / −1.12 | 0.14 / 0.14 / 0.21 | 0.13 / 0.13 / 0.10 |
| 75 | −1.22 / −1.21 / −1.16 | 0.16 / 0.16 / 0.15 | 0.13 / 0.13 / 0.10 |
| 62 | −1.24 / −1.23 / −1.18 | 0.17 / 0.16 / 0.17 | 0.13 / 0.13 / 0.10 |
| 50 | −1.26 / −1.25 / −1.21 | 0.18 / 0.17 / 0.12 | 0.13 / 0.13 / 0.10 |
| 40 | −1.28 / −1.27 / −1.23 | 0.16 / 0.16 / 0.12 | 0.13 / 0.13 / 0.10 |
